# The sliding calculation for S27: Fr3Pd5

Its self-consistent runs
| Program | Functional | Cutoff (eV) | Cell | Å³/atom | k-points | Energy (eV) | Pressure (GPa) | Largest force (eV/Å) |
| --- | --- | --- | --- | --- | --- | --- | --- | --- |
| VASP | r2scan+rvv10 | 600 | Fr6Pd10 | 35.467 | 193 | −581.81728 | 0.005 | 0.0457 |
| VASP | r2scan+rvv10 | 600 | Fr6Pd10 | 35.541 | 193 | −581.81066 | 0.010 | 0.0453 |
| VASP | r2scan+rvv10 | 600 | Fr6Pd10 | 36.026 | 193 | −581.81352 | −0.006 | 0.0457 |
| VASP | r2scan+rvv10 | 600 | Fr6Pd10 | 35.541 | 193 | −581.80799 | 0.018 | 0.0443 |
| VASP | r2scan+rvv10 | 600 | Fr6Pd10 | 35.713 | 193 | −581.80840 | 0.010 | 0.0452 |
| VASP | r2scan+rvv10 | 600 | Fr6Pd10 | 36.512 | 193 | −581.73951 | 0.054 | 0.0517 |
| VASP | r2scan+rvv10 | 600 | Fr6Pd10 | 37.318 | 193 | −581.75029 | 0.023 | 0.0521 |
| VASP | r2scan+rvv10 | 600 | Fr6Pd10 | 36.885 | 193 | −581.70963 | 0.083 | 0.0483 |
| VASP | r2scan+rvv10 | 600 | Fr6Pd10 | 37.926 | 193 | −581.72907 | 0.032 | 0.0617 |
| VASP | r2scan+rvv10 | 600 | Fr6Pd10 | 37.071 | 193 | −581.70013 | 0.090 | 0.0497 |
| VASP | r2scan+rvv10 | 600 | Fr6Pd10 | 38.150 | 193 | −581.72083 | 0.034 | 0.0715 |
| VASP | r2scan+rvv10 | 600 | Fr6Pd10 | 36.437 | 193 | −581.74413 | 0.054 | 0.0496 |
| VASP | r2scan+rvv10 | 600 | Fr6Pd10 | 37.221 | 193 | −581.75405 | 0.021 | 0.0489 |
| VASP | r2scan+rvv10 | 600 | Fr6Pd10 | 36.288 | 193 | −581.75813 | 0.041 | 0.0512 |
| VASP | r2scan+rvv10 | 600 | Fr6Pd10 | 36.933 | 193 | −581.76435 | 0.018 | 0.0501 |
| VASP | r2scan+rvv10 | 600 | Fr6Pd10 | 35.504 | 193 | −581.81640 | 0.005 | 0.0451 |
| VASP | r2scan+rvv10 | 600 | Fr6Pd10 | 36.101 | 193 | −581.76710 | 0.044 | 0.0501 |
| VASP | r2scan+rvv10 | 600 | Fr6Pd10 | 36.713 | 193 | −581.77293 | 0.021 | 0.0482 |
| VASP | r2scan+rvv10 | 600 | Fr6Pd10 | 35.989 | 193 | −581.77788 | 0.034 | 0.0490 |
| VASP | r2scan+rvv10 | 600 | Fr6Pd10 | 36.478 | 193 | −581.78098 | 0.014 | 0.0471 |
| VASP | r2scan+rvv10 | 600 | Fr6Pd10 | 35.952 | 193 | −581.77890 | 0.038 | 0.0536 |
| VASP | r2scan+rvv10 | 600 | Fr6Pd10 | 36.444 | 193 | −581.78219 | 0.018 | 0.0475 |
| VASP | r2scan+rvv10 | 600 | Fr6Pd10 | 36.362 | 193 | −581.75449 | 0.042 | 0.0518 |
| VASP | r2scan+rvv10 | 600 | Fr6Pd10 | 37.023 | 193 | −581.76110 | 0.017 | 0.0510 |
| VASP | r2scan+rvv10 | 600 | Fr6Pd10 | 36.698 | 193 | −581.72021 | 0.079 | 0.0487 |
| VASP | r2scan+rvv10 | 600 | Fr6Pd10 | 37.683 | 193 | −581.73737 | 0.028 | 0.0604 |
| VASP | r2scan+rvv10 | 600 | Fr6Pd10 | 36.698 | 193 | −581.72340 | 0.074 | 0.0478 |
| VASP | r2scan+rvv10 | 600 | Fr6Pd10 | 37.639 | 193 | −581.73892 | 0.029 | 0.0604 |
| VASP | r2scan+rvv10 | 600 | Fr6Pd10 | 35.802 | 193 | −581.79188 | 0.023 | 0.0493 |
| VASP | r2scan+rvv10 | 600 | Fr6Pd10 | 36.142 | 193 | −581.79323 | 0.015 | 0.0467 |
| VASP | r2scan+rvv10 | 600 | Fr6Pd10 | 36.213 | 193 | −581.76567 | 0.033 | 0.0484 |
| VASP | r2scan+rvv10 | 600 | Fr6Pd10 | 36.758 | 193 | −581.77006 | 0.015 | 0.0492 |
| VASP | r2scan+rvv10 | 600 | Fr6Pd10 | 36.362 | 193 | −581.74630 | 0.060 | 0.0561 |
| VASP | r2scan+rvv10 | 600 | Fr6Pd10 | 37.157 | 193 | −581.75667 | 0.026 | 0.0501 |
| VASP | r2scan+rvv10 | 600 | Fr6Pd10 | 36.138 | 193 | −581.76444 | 0.044 | 0.0643 |
| VASP | r2scan+rvv10 | 600 | Fr6Pd10 | 36.762 | 193 | −581.77056 | 0.023 | 0.0476 |
| VASP | r2scan+rvv10 | 600 | Fr6Pd10 | 36.810 | 193 | −581.71486 | 0.082 | 0.0502 |
| VASP | r2scan+rvv10 | 600 | Fr6Pd10 | 37.810 | 193 | −581.73261 | 0.034 | 0.0650 |
| VASP | r2scan+rvv10 | 600 | Fr6Pd10 | 36.101 | 193 | −581.77618 | 0.023 | 0.0492 |
| VASP | r2scan+rvv10 | 600 | Fr6Pd10 | 36.530 | 193 | −581.77857 | 0.015 | 0.0484 |
| VASP | r2scan+rvv10 | 600 | Fr6Pd10 | 36.325 | 193 | −581.75157 | 0.057 | 0.0479 |
| VASP | r2scan+rvv10 | 600 | Fr6Pd10 | 37.064 | 193 | −581.76011 | 0.022 | 0.0485 |
| VASP | r2scan+rvv10 | 600 | Fr6Pd10 | 35.840 | 193 | −581.78850 | 0.028 | 0.0459 |
| VASP | r2scan+rvv10 | 600 | Fr6Pd10 | 36.232 | 193 | −581.79028 | 0.008 | 0.0485 |
| VASP | r2scan+rvv10 | 600 | Fr6Pd10 | 36.064 | 193 | −581.77856 | 0.029 | 0.0476 |
| VASP | r2scan+rvv10 | 600 | Fr6Pd10 | 36.489 | 193 | −581.78075 | 0.014 | 0.0483 |
| VASP | r2scan+rvv10 | 600 | Fr6Pd10 | 35.541 | 193 | −581.80728 | 0.019 | 0.0462 |
| VASP | r2scan+rvv10 | 600 | Fr6Pd10 | 35.728 | 193 | −581.80764 | 0.009 | 0.0439 |
| VASP | r2scan+rvv10 | 600 | Fr6Pd10 | 36.026 | 193 | −581.77111 | 0.046 | 0.0473 |
| VASP | r2scan+rvv10 | 600 | Fr6Pd10 | 36.612 | 193 | −581.77613 | 0.023 | 0.0475 |
| VASP | r2scan+rvv10 | 600 | Fr6Pd10 | 35.653 | 193 | −581.80684 | 0.010 | 0.0457 |
| VASP | r2scan+rvv10 | 600 | Fr6Pd10 | 35.840 | 193 | −581.78839 | 0.026 | 0.0462 |
| VASP | r2scan+rvv10 | 600 | Fr6Pd10 | 36.220 | 193 | −581.79032 | 0.016 | 0.0477 |
| VASP | r2scan+rvv10 | 600 | Fr6Pd10 | 36.400 | 193 | −581.74551 | 0.054 | 0.0538 |
| VASP | r2scan+rvv10 | 600 | Fr6Pd10 | 37.176 | 193 | −581.75527 | 0.024 | 0.0541 |
| VASP | r2scan+rvv10 | 600 | Fr6Pd10 | 35.952 | 193 | −581.77799 | 0.033 | 0.0540 |
| VASP | r2scan+rvv10 | 600 | Fr6Pd10 | 36.456 | 193 | −581.78166 | 0.020 | 0.0493 |
| VASP | r2scan+rvv10 | 600 | Fr6Pd10 | 35.653 | 193 | −581.79966 | 0.026 | 0.0442 |
| VASP | r2scan+rvv10 | 600 | Fr6Pd10 | 35.941 | 193 | −581.80055 | 0.011 | 0.0453 |
| VASP | r2scan+rvv10 | 600 | Fr6Pd10 | 36.437 | 193 | −581.74190 | 0.058 | 0.0519 |
| VASP | r2scan+rvv10 | 600 | Fr6Pd10 | 37.250 | 193 | −581.75311 | 0.025 | 0.0509 |
| VASP | r2scan+rvv10 | 600 | Fr6Pd10 | 36.101 | 193 | −581.76798 | 0.044 | 0.0506 |
| VASP | r2scan+rvv10 | 600 | Fr6Pd10 | 36.709 | 193 | −581.77327 | 0.016 | 0.0489 |
| VASP | r2scan+rvv10 | 600 | Fr6Pd10 | 35.467 | 193 | −581.81718 | 0.010 | 0.0444 |
| VASP | r2scan+rvv10 | 600 | Fr6Pd10 | 35.534 | 193 | −581.81371 | 0.007 | 0.0455 |
| VASP | r2scan+rvv10 | 600 | Fr6Pd10 | 35.534 | 193 | −581.81408 | 0.004 | 0.0449 |
| VASP | r2scan+rvv10 | 600 | Fr6Pd10 | 36.075 | 193 | −581.79344 | 0.016 | 0.0467 |
| VASP | r2scan+rvv10 | 600 | Fr6Pd10 | 36.687 | 193 | −581.77715 | 0.009 | 0.0487 |
